# A search for the whole electrode reaction for S4: NaZn2AsSe

Its self-consistent runs, the preliminary ones and those for corrections included. Energies and band edges depend on the cutoff and k-points, and different programs and functionals share no zero
| Program | Functional | Cutoff (eV) | Cell | Å³/atom | k-points | Energy (eV) | Pressure (GPa) | Largest force (eV/Å) |
| --- | --- | --- | --- | --- | --- | --- | --- | --- |
| VASP | r2scan+rvv10 (spin) | 500 | Zn1Se1 | 22.706 | 10 | −24.29481 |  | 0.0000 |
| VASP | r2scan+rvv10 | 600 | Zn1Se1 | 22.578 | 8 | −24.25036 | −0.082 | 0.0000 |
| VASP | r2scan+rvv10 | 600 | Zn1Se1 | 22.578 | 22 | −24.31067 | −0.238 | 0.0000 |
| VASP | r2scan+rvv10 (spin) | 500 | Na1Zn4As3 | 20.138 | 8 | −82.87918 |  | 0.1305 |
| VASP | r2scan+rvv10 | 600 | Na1Zn4As3 | 19.825 | 8 | −82.88875 | −0.038 | 0.0118 |
| VASP | r2scan+rvv10 | 600 | Na1Zn4As3 | 19.825 | 28 | −82.90864 | 0.006 | 0.0146 |
| VASP | r2scan+rvv10 | 600 | Na1Zn4As3 | 19.825 | 20 | −82.89193 | 0.011 | 0.0151 |
| VASP | r2scan+rvv10 (spin) | 500 | Na16Zn12Se20 | 22.815 | 4 | −488.94124 |  | 0.1172 |
| VASP | r2scan+rvv10 | 600 | Na16Zn12Se20 | 22.121 | 3 | −488.89420 | 0.017 | 0.0165 |
| VASP | r2scan+rvv10 | 600 | Na16Zn12Se20 | 22.121 | 11 | −489.11726 | 0.032 | 0.0215 |
| VASP | r2scan+rvv10 (spin) | 500 | Li6As2 | 15.905 | 10 | −59.47556 |  | 0.0270 |
| VASP | r2scan+rvv10 | 600 | Li6As2 | 15.836 | 8 | −59.46528 | −0.003 | 0.0033 |
| VASP | r2scan+rvv10 | 600 | Li6As2 | 15.836 | 24 | −59.50529 | −0.176 | 0.0012 |
| VASP | r2scan+rvv10 (spin) | 500 | Na15Li1 | 36.665 | 6 | −53.13489 |  | 0.0160 |
| VASP | r2scan+rvv10 | 600 | Na15Li1 | 36.062 | 6 | −53.17689 | 0.000 | 0.0061 |
| VASP | r2scan+rvv10 | 600 | Na15Li1 | 36.062 | 18 | −53.06638 | 0.036 | 0.0107 |
| VASP | r2scan+rvv10 (spin) | 500 | Li2Se1 | 17.959 | 10 | −26.54861 |  | 0.0000 |
| VASP | r2scan+rvv10 | 600 | Li2Se1 | 17.710 | 8 | −26.54874 | −0.004 | 0.0000 |
| VASP | r2scan+rvv10 | 600 | Li2Se1 | 17.710 | 20 | −26.55889 | −0.231 | 0.0000 |
| VASP | r2scan+rvv10 (spin) | 500 | Li2Zn2 | 14.240 | 10 | −25.86136 |  | 0.0000 |
| VASP | r2scan+rvv10 | 600 | Li2Zn2 | 14.127 | 10 | −25.86707 | 0.001 | 0.0000 |
| VASP | r2scan+rvv10 (spin) | 500 | Li2Zn2 | 14.127 | 22 | −25.86771 |  | 0.0000 |
| VASP | r2scan+rvv10 | 500 | Li2Zn2 | 14.127 | 22 | −25.86771 |  | 0.0000 |
| VASP | r2scan+rvv10 | 600 | Li2Zn2 | 14.127 | 73 | −25.89588 | −0.265 | 0.0000 |
| VASP | r2scan+rvv10 (spin) | 500 | Na4 | 37.219 | 10 | −13.22443 |  | 0.0000 |
| VASP | r2scan+rvv10 | 600 | Na4 | 37.002 | 14 | −13.13524 | −0.003 | 0.0000 |
| VASP | r2scan+rvv10 | 600 | Na4 | 37.002 | 72 | −13.11468 | 0.024 | 0.0000 |
| VASP | r2scan+rvv10 (spin) | 500 | Li3Zn4 | 13.921 | 8 | −47.61748 |  | 0.0573 |
| VASP | r2scan+rvv10 | 600 | Li3Zn4 | 13.824 | 16 | −47.61043 | −0.008 | 0.0029 |
| VASP | r2scan+rvv10 (spin) | 500 | Li3Zn4 | 13.824 | 35 | −47.55780 |  | 0.0865 |
| VASP | r2scan+rvv10 | 500 | Li3Zn4 | 13.824 | 35 | −47.55780 |  | 0.0866 |
| VASP | r2scan+rvv10 | 600 | Li3Zn4 | 13.824 | 58 | −47.57448 | −0.154 | 0.1069 |
